# Thermal expansion and heat capacity: Na15TaVSbO15, polymorph S9

The nominal charges in Na15TaVSbO15 are Na +1, Ta +5, V +5, Sb +5 and O -2.

Thermal expansion and heat capacity of polymorph S9, from harmonic phonons in the learned potential
| At 300 K | Value | Error bar | The bar covers |
| --- | --- | --- | --- |
| Volume expansion, first order (10⁻⁶/K) | 55.5 | ±8.9 | supercell, mesh and strain; the two theories |
| Volume expansion, quasi-harmonic over volume (10⁻⁶/K) | 64.4 | ±8.9 | the two theories; the fit's range |
| Grüneisen parameter, αBV/Cv | 1.23 | ±0.20 | supercell, mesh and strain; the two theories |
| Cp (J/(K mol of atoms)) | 20.79 | ±0.13 | supercell, mesh and strain; the expansion's bar |
| Vibrational entropy (J/(K mol of atoms)) | 21.86 | ±0.04 | supercell, mesh and strain |
| Static bulk modulus (GPa) | 56.3 | ±0.1 | supercell, mesh and strain |
| Bulk modulus, quasi-harmonic over volume (GPa) | 49.6 | ±0.1 | the fit's range |
| Cp (J/(g K)) | 0.731 | ±0.005 | supercell, mesh and strain; the expansion's bar |
| Debye temperature of the hot limit, from the mean square frequency (K) | 665 | not calculated | nothing |

Linear expansion of S9 at 300 K, to first order (10⁻⁶/K)
| Run | Along a | Along b | Along c | Least principal value | Middle | Greatest |
| --- | --- | --- | --- | --- | --- | --- |
| Main | 18.9 | 17.1 | 22.0 | 15.9 | 17.1 | 22.5 |
| Repeated with other settings | 19.1 | 16.9 | 22.4 | 16.0 | 16.9 | 23.0 |

Against temperature
| T (K) | Volume expansion, first order (10⁻⁶/K) | Volume expansion, quasi-harmonic over volume (10⁻⁶/K) | Cp, first order (J/(g K)) | Bulk modulus, quasi-harmonic over volume (GPa) |
| --- | --- | --- | --- | --- |
| 100 | 28.0 | 31.3 | 0.323 | 53.5 |
| 200 | 48.0 | 53.9 | 0.602 | 51.7 |
| 300 | 55.5 | 64.4 | 0.731 | 49.6 |
| 400 | 58.9 | 71.2 | 0.798 | 47.5 |
| 600 | 61.6 | 82.1 | 0.864 | 43.0 |
| 900 | 63.0 | 100.6 | 0.911 | 36.0 |

Sources of the error bar on the first-order volume expansion of S9, added in quadrature
| Source | Arithmetic | Change (10⁻⁶/K) |
| --- | --- | --- |
| supercell, mesh and strain | 55.83 − 55.50 | 0.33 |
| the two theories | 64.39 − 55.50 | 8.89 |

Limits and warnings
No bar covers anharmonicity beyond the quasi-harmonic level or the functional's error.
For Na in S9 44% of the rms force isn't harmonic at 600 K, so that element's motion is rough from there.
No separate long-range electric term is added to the phonons, so the splitting of longitudinal from transverse optical modes is missing at Γ and rough near it.
Values above room temperature assume that the phase survives.

Wall time and hardware
The relaxation and the phonons at rest, under strain and at each volume, with their tests, in the learned potential, for S9 (33 atoms in the cell): 21 s on one H100 and 20 CPU cores, both shared with up to five other calculations.
